# A search for the first reaction for S2: Pd2SCl6

Its self-consistent runs, the preliminary ones and those for corrections included. Energies and band edges depend on the cutoff and k-points, and different programs and functionals share no zero
| Program | Functional | Cutoff (eV) | Cell | Å³/atom | k-points | Energy (eV) | Pressure (GPa) | Largest force (eV/Å) |
| --- | --- | --- | --- | --- | --- | --- | --- | --- |
| VASP | r2scan+rvv10 (spin) | 500 | Pd4Cl12 | 22.965 | 8 | −163.39040 |  | 0.1350 |
| VASP | r2scan+rvv10 | 600 | Pd4Cl12 | 22.005 | 8 | −163.50914 | 0.008 | 0.0226 |
| VASP | r2scan+rvv10 | 600 | Pd4Cl12 | 22.005 | 34 | −163.50236 | 0.116 | 0.0258 |
| VASP | r2scan+rvv10 | 600 | Pd4Cl12 | 22.005 | 22 | −163.50600 | 0.112 | 0.0243 |
| VASP | r2scan+rvv10 (spin) | 500 | S8Cl8 | 29.700 | 7 | −112.47237 |  | 0.0661 |
| VASP | r2scan+rvv10 | 600 | S8Cl8 | 26.395 | 6 | −112.66416 | 0.005 | 0.0135 |
| VASP | r2scan+rvv10 | 600 | S8Cl8 | 26.395 | 20 | −112.66471 | 0.078 | 0.0139 |
| VASP | r2scan+rvv10 (spin) | 500 | Pd2S2Cl2 | 23.618 | 26 | −72.41233 |  | 0.1778 |
| VASP | r2scan+rvv10 | 600 | Pd2S2Cl2 | 20.806 | 26 | −72.57368 | −0.013 | 0.0114 |
| VASP | r2scan+rvv10 | 600 | Pd2S2Cl2 | 20.764 | 26 | −72.57364 | 0.024 | 0.0024 |
| VASP | r2scan+rvv10 | 600 | Pd2S2Cl2 | 20.764 | 100 | −72.57610 | 0.114 | 0.0068 |
| VASP | r2scan+rvv10 | 600 | Pd2S2Cl2 | 20.764 | 91 | −72.57614 | 0.126 | 0.0068 |
| VASP | r2scan+rvv10 (spin) | 500 | Na4Cl3 | 24.900 | 8 | −42.83400 |  | 0.1456 |
| VASP | r2scan+rvv10 (spin) | 600 | Na4Cl3 | 24.537 | 10 | −42.86610 | −0.029 | 0.0063 |
| VASP | r2scan+rvv10 | 600 | Na4Cl3 | 24.537 | 33 | −42.86302 | 0.046 | 0.0068 |
| VASP | r2scan+rvv10 (spin) | 500 | Na4Cl12 | 23.805 | 9 | −99.46628 |  | 0.0644 |
| VASP | r2scan+rvv10 | 600 | Na4Cl12 | 22.709 | 6 | −99.54727 | 0.018 | 0.0084 |
| VASP | r2scan+rvv10 | 600 | Na4Cl12 | 22.709 | 16 | −99.54665 | 0.100 | 0.0114 |
| VASP | r2scan+rvv10 (spin) | 500 | Na1Cl1 | 21.943 | 10 | −13.30872 |  | 0.0000 |
| VASP | r2scan+rvv10 | 600 | Na1Cl1 | 21.407 | 8 | −13.31157 | 0.001 | 0.0000 |
| VASP | r2scan+rvv10 | 600 | Na1Cl1 | 21.407 | 22 | −13.31333 | 0.087 | 0.0000 |
| VASP | r2scan+rvv10 (spin) | 500 | Na6Cl6 | 22.553 | 6 | −78.98477 |  | 0.0241 |
| VASP | r2scan+rvv10 | 600 | Na6Cl6 | 21.965 | 6 | −79.01155 | −0.010 | 0.0028 |
| VASP | r2scan+rvv10 | 600 | Na6Cl6 | 21.965 | 15 | −79.01200 | 0.091 | 0.0029 |
| VASP | r2scan+rvv10 (spin) | 500 | Na2Cl2 | 29.090 | 10 | −26.09289 |  | 0.0159 |
| VASP | r2scan+rvv10 | 600 | Na2Cl2 | 26.128 | 8 | −26.31276 | 0.032 | 0.0018 |
| VASP | r2scan+rvv10 | 600 | Na2Cl2 | 26.157 | 8 | −26.31260 | −0.001 | 0.0003 |
| VASP | r2scan+rvv10 | 600 | Na2Cl2 | 26.157 | 32 | −26.31268 | 0.099 | 0.0000 |
| VASP | r2scan+rvv10 (spin) | 500 | Na4Pd2Cl12 | 23.395 | 6 | −147.69631 |  | 0.0511 |
| VASP | r2scan+rvv10 | 600 | Na4Pd2Cl12 | 22.112 | 5 | −147.83266 | 0.004 | 0.0107 |
| VASP | r2scan+rvv10 | 600 | Na4Pd2Cl12 | 22.112 | 22 | −147.83117 | 0.099 | 0.0112 |
| VASP | r2scan+rvv10 (spin) | 500 | S8Cl8 | 31.424 | 7 | −112.30588 |  | 0.2364 |
| VASP | r2scan+rvv10 | 600 | S8Cl8 | 26.750 | 5 | −112.61327 | 0.024 | 0.0099 |
| VASP | r2scan+rvv10 | 600 | S8Cl8 | 26.777 | 5 | −112.61345 | 0.002 | 0.0029 |
| VASP | r2scan+rvv10 | 600 | S8Cl8 | 26.777 | 23 | −112.60990 | 0.088 | 0.0044 |
| VASP | r2scan+rvv10 (spin) | 500 | Pd2Cl4 | 23.257 | 14 | −69.23004 |  | 0.0046 |
| VASP | r2scan+rvv10 | 600 | Pd2Cl4 | 21.706 | 14 | −69.29580 | −0.017 | 0.0032 |
| VASP | r2scan+rvv10 | 600 | Pd2Cl4 | 21.706 | 64 | −69.29589 | 0.092 | 0.0048 |
| VASP | r2scan+rvv10 | 600 | Pd2Cl4 | 21.706 | 52 | −69.29586 | 0.091 | 0.0048 |
| VASP | r2scan+rvv10 (spin) | 500 | S4Cl16Pd2 | 26.885 | 6 | −175.05783 |  | 0.2221 |
| VASP | r2scan+rvv10 | 600 | S4Cl16Pd2 | 24.085 | 4 | −175.43059 | −0.007 | 0.0033 |
| VASP | r2scan+rvv10 | 600 | S4Cl16Pd2 | 24.085 | 18 | −175.41742 | 0.069 | 0.0114 |
